# Thermal expansion and heat capacity: Ca2Sn5I2O6, polymorph S5

The nominal charges in Ca2Sn5I2O6 are Ca +2, Sn +2, I -1 and O -2.

Thermal expansion and heat capacity of polymorph S5, from harmonic phonons in the learned potential
| At 300 K | Value | Error bar | The bar covers |
| --- | --- | --- | --- |
| Volume expansion, first order (10⁻⁶/K) | 40.5 | ±1.6 | supercell, mesh and strain; the two theories |
| Volume expansion, quasi-harmonic over volume (10⁻⁶/K) | 39.3 | ±1.5 | the two theories; the fit's range |
| Grüneisen parameter, αBV/Cv | 0.81 | ±0.03 | supercell, mesh and strain; the two theories |
| Cp (J/(K mol of atoms)) | 21.95 | ±0.03 | supercell, mesh and strain; the expansion's bar |
| Vibrational entropy (J/(K mol of atoms)) | 31.40 | ±0.01 | supercell, mesh and strain |
| Static bulk modulus (GPa) | 34.0 | ±0.1 | supercell, mesh and strain |
| Bulk modulus, quasi-harmonic over volume (GPa) | 31.5 | ±0.5 | the fit's range |
| Cp (J/(g K)) | 0.322 | ±0.001 | supercell, mesh and strain; the expansion's bar |
| Debye temperature of the hot limit, from the mean square frequency (K) | 539 | not calculated | nothing |

Linear expansion of S5 at 300 K, to first order (10⁻⁶/K)
| Run | Along a | Along b | Along c | Least principal value | Middle | Greatest |
| --- | --- | --- | --- | --- | --- | --- |
| Main | 6.9 | 20.2 | 12.0 | 6.4 | 12.4 | 21.7 |
| Repeated with other settings | 7.2 | 20.3 | 12.7 | 5.3 | 13.1 | 23.1 |

Against temperature
| T (K) | Volume expansion, first order (10⁻⁶/K) | Volume expansion, quasi-harmonic over volume (10⁻⁶/K) | Cp, first order (J/(g K)) | Bulk modulus, quasi-harmonic over volume (GPa) |
| --- | --- | --- | --- | --- |
| 100 | 29.1 | 27.2 | 0.194 | 33.0 |
| 200 | 37.2 | 35.5 | 0.282 | 32.3 |
| 300 | 40.5 | 39.3 | 0.322 | 31.5 |
| 400 | 42.1 | 41.4 | 0.341 | 30.8 |
| 600 | 43.4 | 43.7 | 0.359 | 29.3 |
| 900 | 44.0 | 45.7 | 0.370 | 27.2 |

Sources of the error bar on the first-order volume expansion of S5, added in quadrature
| Source | Arithmetic | Change (10⁻⁶/K) |
| --- | --- | --- |
| supercell, mesh and strain | 41.57 − 40.53 | 1.04 |
| the two theories | 39.35 − 40.53 | −1.18 |

Limits and warnings
No bar covers anharmonicity beyond the quasi-harmonic level or the functional's error.
No separate long-range electric term is added to the phonons, so the splitting of longitudinal from transverse optical modes is missing at Γ and rough near it.
Values above room temperature assume that the phase survives.

Wall time and hardware
The relaxation and the phonons at rest, under strain and at each volume, with their tests, in the learned potential, for S5 (15 atoms in the cell): 53 s on one H100 and 20 CPU cores, both shared with up to five other calculations.


The route over volume fits a parabola to the phonons' free energy and entropy. On the same volumes, other polynomials give:
| T (K) | Fit | Volume expansion (10⁻⁶/K) | Bulk modulus (GPa) |
| --- | --- | --- | --- |
| 300 | Parabola, as above | 39.3 | 31.5 |
| 300 | Cubic | 41.6 | 30.9 |
| 300 | Quartic | 41.9 | 31.6 |
So these quasi-harmonic values hang on the fit's order, which no bar covers. The higher orders also follow the noise more, so they
  don't replace the parabola's.